# Inelastic neutron scattering: Rb3SrCaCdCl9, polymorph S1117

The nominal charges in Rb3SrCaCdCl9 are Rb +1, Sr +2, Ca +2, Cd +2 and Cl -1.

Inelastic neutron scattering of polymorph S1117: peaks of a powder's coherent one-phonon spectrum at 20 K, from the learned potential's phonons, averaged over Q from 2 to 10 1/Å
A peak is a bin, 0.51 meV wide, that stands over three combined standard errors above the dip between it and any higher one. The search starts after the first bin that lies wholly above 0.1 THz, and at most the ten highest are listed.
| Energy (meV) | THz | S (fm² per meV and atom) | Standard error of S over ten batches of directions |
| --- | --- | --- | --- |
| 1.8 | 0.43 | 0.8193 | ±0.0214 |
| 4.8 | 1.17 | 0.8863 | ±0.0061 |
| 8.4 | 2.03 | 0.5820 | ±0.0042 |
| 12.9 | 3.13 | 0.5329 | ±0.0055 |
| 14.0 | 3.38 | 0.4346 | ±0.0044 |
| 16.0 | 3.87 | 0.3641 | ±0.0026 |
| 24.1 | 5.83 | 0.1204 | ±0.0020 |
| 28.2 | 6.81 | 0.0996 | ±0.0024 |
| 30.7 | 7.43 | 0.0961 | ±0.0019 |
| 33.3 | 8.04 | 0.0865 | ±0.0009 |

Limits and warnings
The bars cover the sampling alone. Incoherent scattering, absorption, scattering by several phonons and the modes' widths are left out, as is which Q and E an instrument can reach.
With the force constants interpolated between the supercell's own wave vectors, S1117 has imaginary modes down to 0.13i THz, which are left out of any sum that meets them. At q = (0, 0, 1/2) in the conventional cell's reciprocal axes, interpolation gives 0.13i THz, and a supercell that holds that wave vector gives 0.20 THz. So that mode is an artefact of the interpolation.
In S1117 63% of the rms force at 300 K isn't harmonic, so its values at that temperature and above are rough.
For Rb in S1117 47% of the rms force isn't harmonic at 100 K, so that element's motion is rough from there.
No separate long-range electric term is added to the phonons, so the splitting of longitudinal from transverse optical modes is missing at Γ and rough near it.
Neutrons are strongly absorbed by natural Cd, and that absorption is left out.
The scattering length of Cd is complex and depends on energy, and one real number is used for it.

Wall time and hardware
The phonons, the pair distributions and the neutron spectra together, in the learned potential, for S1117 (60 atoms in the cell): 36 s on one H100 and 20 CPU cores, both shared with up to five other calculations.
